# A pull to the peak of the stress for F1-1: Cs8Na8LiGaCuAgCl20

Its self-consistent runs, the preliminary ones and those for corrections included. Energies and band edges depend on the cutoff and k-points, and different programs and functionals share no zero. A gap that is reported also takes in k-points off these meshes
| Program | Functional | Cutoff (eV) | Cell | Å³/atom | k-points | Energy (eV) | Band edges on its mesh (eV) | Pressure (GPa) | Largest force (eV/Å) |
| --- | --- | --- | --- | --- | --- | --- | --- | --- | --- |
| Our DFT code | r2scan+rvv10 | 500 | Cs8Na8Li1Ag1Cu1Ga1Cl20 | 29.059 | 7 | −97336.18592 | 3.5474 6.6562 | −0.001 | 0.0108 |
| Our DFT code | r2scan+rvv10 | 500 | Cs8Na8Li1Ag1Cu1Ga1Cl20 | 29.059 | 23 | −97336.18592 | 3.5479 6.6400 | −0.001 | 0.0111 |
| Our DFT code | r2scan+rvv10 | 500 | Cs8Na8Li1Ag1Cu1Ga1Cl20 | 29.185 | 10 | −97336.17790 | 3.5414 6.6434 | −0.076 | 0.0005 |
| Our DFT code | r2scan+rvv10 | 500 | Cs8Na8Li1Ag1Cu1Ga1Cl20 | 29.478 | 10 | −97336.16945 | 3.4545 6.5435 | −0.249 | 0.0012 |
| Our DFT code | r2scan+rvv10 | 500 | Cs8Na8Li1Ag1Cu1Ga1Cl20 | 29.478 | 10 | −97336.16641 | 3.4499 6.5464 | −0.254 | 0.0007 |
| Our DFT code | r2scan+rvv10 | 500 | Cs8Na8Li1Ag1Cu1Ga1Cl20 | 29.184 | 10 | −97336.17357 | 3.5406 6.6269 | −0.084 | 0.0007 |
| Our DFT code | r2scan+rvv10 | 500 | Cs8Na8Li1Ag1Cu1Ga1Cl20 | 29.184 | 10 | −97336.17101 | 3.5426 6.6558 | −0.090 | 0.0017 |
| Our DFT code | r2scan+rvv10 | 500 | Cs8Na8Li1Ag1Cu1Ga1Cl20 | 29.184 | 10 | −97336.17091 | 3.5417 6.6477 | −0.080 | 0.0017 |
| Our DFT code | r2scan+rvv10 | 500 | Cs8Na8Li1Ag1Cu1Ga1Cl20 | 29.177 | 10 | −97336.17890 | 3.5459 6.6404 | −0.066 | 0.0004 |
| Our DFT code | r2scan+rvv10 | 500 | Cs8Na8Li1Ag1Cu1Ga1Cl20 | 29.510 | 10 | −97336.08124 | 3.5650 6.5894 | −0.220 | 0.0021 |
| Our DFT code | r2scan+rvv10 | 500 | Cs8Na8Li1Ag1Cu1Ga1Cl20 | 29.539 | 10 | −97336.08179 | 3.5614 6.5796 | −0.234 | 0.0003 |
| Our DFT code | r2scan+rvv10 | 500 | Cs8Na8Li1Ag1Cu1Ga1Cl20 | 29.974 | 10 | −97335.79906 | 3.6714 6.5411 | −0.363 | 0.0006 |
| Our DFT code | r2scan+rvv10 | 500 | Cs8Na8Li1Ag1Cu1Ga1Cl20 | 30.060 | 10 | −97335.80258 | 3.6359 6.5182 | −0.430 | 0.0020 |
| Our DFT code | r2scan+rvv10 | 500 | Cs8Na8Li1Ag1Cu1Ga1Cl20 | 30.040 | 10 | −97335.80285 | 3.6437 6.5235 | −0.415 | 0.0015 |
| Our DFT code | r2scan+rvv10 | 500 | Cs8Na8Li1Ag1Cu1Ga1Cl20 | 30.494 | 10 | −97335.41256 | 3.5603 6.3390 | −0.505 | 0.0006 |
| Our DFT code | r2scan+rvv10 | 500 | Cs8Na8Li1Ag1Cu1Ga1Cl20 | 30.542 | 10 | −97335.41858 | 3.5745 6.3148 | −0.519 | 0.0008 |
| Our DFT code | r2scan+rvv10 | 500 | Cs8Na8Li1Ag1Cu1Ga1Cl20 | 30.562 | 10 | −97335.42000 | 3.5663 6.3008 | −0.503 | 0.0010 |
| Our DFT code | r2scan+rvv10 | 500 | Cs8Na8Li1Ag1Cu1Ga1Cl20 | 30.563 | 10 | −97335.42085 | 3.5676 6.3034 | −0.510 | 0.0010 |
| Our DFT code | r2scan+rvv10 | 500 | Cs8Na8Li1Ag1Cu1Ga1Cl20 | 31.046 | 10 | −97335.00814 | 3.5444 6.0790 | −0.626 | 0.0010 |
| Our DFT code | r2scan+rvv10 | 500 | Cs8Na8Li1Ag1Cu1Ga1Cl20 | 30.863 | 10 | −97335.01560 | 3.5826 6.1215 | −0.521 | 0.0007 |
| Our DFT code | r2scan+rvv10 | 500 | Cs8Na8Li1Ag1Cu1Ga1Cl20 | 30.877 | 10 | −97335.01551 | 3.5792 6.1177 | −0.533 | 0.0006 |
| Our DFT code | r2scan+rvv10 | 500 | Cs8Na8Li1Ag1Cu1Ga1Cl20 | 31.143 | 10 | −97334.55982 | 3.5431 5.9693 | −0.557 | 0.0009 |
| Our DFT code | r2scan+rvv10 | 500 | Cs8Na8Li1Ag1Cu1Ga1Cl20 | 31.289 | 10 | −97334.58276 | 3.5033 5.9336 | −0.614 | 0.0022 |
| Our DFT code | r2scan+rvv10 | 500 | Cs8Na8Li1Ag1Cu1Ga1Cl20 | 31.271 | 10 | −97334.58934 | 3.5035 5.9256 | −0.585 | 0.0004 |
| Our DFT code | r2scan+rvv10 | 500 | Cs8Na8Li1Ag1Cu1Ga1Cl20 | 31.257 | 10 | −97334.59221 | 3.5088 5.9135 | −0.566 | 0.0007 |
| Our DFT code | r2scan+rvv10 | 500 | Cs8Na8Li1Ag1Cu1Ga1Cl20 | 31.267 | 10 | −97334.59527 | 3.5149 5.8840 | −0.554 | 0.0009 |
| Our DFT code | r2scan+rvv10 | 500 | Cs8Na8Li1Ag1Cu1Ga1Cl20 | 31.280 | 10 | −97334.59540 | 3.5095 5.8856 | −0.564 | 0.0010 |
| Our DFT code | r2scan+rvv10 | 500 | Cs8Na8Li1Ag1Cu1Ga1Cl20 | 31.602 | 10 | −97334.37482 | 3.4151 5.9210 | −0.216 | 0.0009 |
| Our DFT code | r2scan+rvv10 | 500 | Cs8Na8Li1Ag1Cu1Ga1Cl20 | 31.536 | 10 | −97334.47285 | 3.3039 5.8412 | −0.108 | 0.0023 |
| Our DFT code | r2scan+rvv10 | 500 | Cs8Na8Li1Ag1Cu1Ga1Cl20 | 31.657 | 10 | −97334.49514 | 3.2721 5.8103 | −0.199 | 0.0009 |
| Our DFT code | r2scan+rvv10 | 500 | Cs8Na8Li1Ag1Cu1Ga1Cl20 | 31.776 | 10 | −97334.52279 | 3.2433 5.7707 | −0.196 | 0.0015 |
| Our DFT code | r2scan+rvv10 | 500 | Cs8Na8Li1Ag1Cu1Ga1Cl20 | 31.853 | 10 | −97334.52547 | 3.2286 5.7502 | −0.219 | 0.0008 |
| Our DFT code | r2scan+rvv10 | 500 | Cs8Na8Li1Ag1Cu1Ga1Cl20 | 31.089 | 10 | −97334.80530 | 3.5385 5.9865 | −0.544 | 0.0010 |
| Our DFT code | r2scan+rvv10 | 500 | Cs8Na8Li1Ag1Cu1Ga1Cl20 | 31.093 | 10 | −97334.80636 | 3.5387 5.9787 | −0.545 | 0.0020 |
| Our DFT code | r2scan+rvv10 | 500 | Cs8Na8Li1Ag1Cu1Ga1Cl20 | 31.091 | 10 | −97334.80473 | 3.5464 5.9514 | −0.522 | 0.0014 |
| Our DFT code | r2scan+rvv10 | 500 | Cs8Na8Li1Ag1Cu1Ga1Cl20 | 31.098 | 10 | −97334.80877 | 3.5406 5.9621 | −0.537 | 0.0010 |
| Our DFT code | r2scan+rvv10 | 500 | Cs8Na8Li1Ag1Cu1Ga1Cl20 | 31.103 | 10 | −97334.80969 | 3.5414 5.9548 | −0.535 | 0.0011 |
| Our DFT code | r2scan+rvv10 | 500 | Cs8Na8Li1Ag1Cu1Ga1Cl20 | 31.112 | 10 | −97334.81038 | 3.5412 5.9472 | −0.532 | 0.0007 |
| Our DFT code | r2scan+rvv10 | 500 | Cs8Na8Li1Ag1Cu1Ga1Cl20 | 31.451 | 10 | −97334.36651 | 3.4971 5.8270 | −0.562 | 0.0009 |
| Our DFT code | r2scan+rvv10 | 500 | Cs8Na8Li1Ag1Cu1Ga1Cl20 | 31.487 | 10 | −97334.37054 | 3.4812 5.8286 | −0.601 | 0.0008 |
| Our DFT code | r2scan+rvv10 | 500 | Cs8Na8Li1Ag1Cu1Ga1Cl20 | 31.385 | 10 | −97334.48419 | 3.4943 5.8565 | −0.583 | 0.0011 |
| Our DFT code | r2scan+rvv10 | 500 | Cs8Na8Li1Ag1Cu1Ga1Cl20 | 31.586 | 10 | −97334.25470 | 3.4720 5.8048 | −0.616 | 0.0014 |
